# Powder patterns and thermal motion: Fe3Si4Se12F, polymorph S4

DFT here is VASP in r²SCAN+rVV10.

The nominal charges in Fe3Si4Se12F are Fe +3, Si +4, Se -2 and F -1.

Conventional cell of polymorph S4 at 300 K, from DFT's static cell and the learned potential's expansion by zero-point and thermal motion together
| Space group | a (Å) | b | c | α (°) | β | γ |
| --- | --- | --- | --- | --- | --- | --- |
| P1 | 3.507 | 6.084 | 22.830 | 93.6 | 90.0 | 90.0 |

Its highest X-ray peaks from 2θ = 3.1° to 70°, simulated for a wavelength of 1.5406 Å and lines 0.12° wide, each given by the reflection that adds the most at its top, and how far the learned potential's own cell would shift that
| h k l | d (Å) | 2θ (°) | Peak's height (highest = 100) | Shift in 2θ (°) |
| --- | --- | --- | --- | --- |
| 0 0 1 | 22.784 | 3.87 | 100 | 0.02 |
| 0 1 6 | 3.132 | 28.48 | 61 | 0.07 |
| 0 2 −1 | 3.035 | 29.41 | 40 | 0.21 |
| 0 1 −7 | 2.948 | 30.30 | 32 | 0.26 |
| 1 1 −4 | 2.716 | 32.95 | 31 | 0.16 |
| 2 0 0 | 1.754 | 52.11 | 27 | 0.07 |

Mean square displacements in S4 at 300 K, in the learned potential (Å²)
| F | Si | Fe | Se |
| --- | --- | --- | --- |
| 0.0441 | 0.0148 | 0.0151 | 0.0180 |

Limits and warnings
Texture, absorption, anomalous scattering and diffuse scattering are left out.
The neutron pattern is the nuclei's alone, with no magnetic lines.
For F in S4 46% of the rms force isn't harmonic at 300 K, so that element's motion is rough from there.
No separate long-range electric term is added to the phonons, so the splitting of longitudinal from transverse optical modes is missing at Γ and rough near it.
Fluorescence from Fe would raise the background at this wavelength (copper Kα₁).
